# Inelastic neutron scattering: LiInAgAuI6, polymorph S79

The nominal charges in LiInAgAuI6 are Li +1, In +3, Ag +1, Au +1 and I -1.

Inelastic neutron scattering of polymorph S79: peaks of a powder's coherent one-phonon spectrum at 20 K, from the learned potential's phonons, averaged over Q from 2 to 10 1/Å
A peak is a bin, 0.52 meV wide, that stands over three combined standard errors above the dip between it and any higher one. The search starts after the first bin that lies wholly above 0.1 THz, and at most the ten highest are listed.
| Energy (meV) | THz | S (fm² per meV and atom) | Standard error of S over ten batches of directions |
| --- | --- | --- | --- |
| 2.4 | 0.57 | 0.6145 | ±0.0094 |
| 9.1 | 2.21 | 0.0673 | ±0.0009 |
| 10.2 | 2.46 | 0.0674 | ±0.0009 |
| 11.8 | 2.84 | 0.0560 | ±0.0009 |
| 14.9 | 3.60 | 0.0426 | ±0.0008 |
| 17.0 | 4.11 | 0.0588 | ±0.0007 |
| 19.1 | 4.61 | 0.0514 | ±0.0009 |
| 22.7 | 5.50 | 0.0227 | ±0.0002 |
| 24.3 | 5.88 | 0.0227 | ±0.0003 |
| 25.4 | 6.13 | 0.0461 | ±0.0011 |

Limits and warnings
The bars cover the sampling alone. Incoherent scattering, absorption, scattering by several phonons and the modes' widths are left out, as is which Q and E an instrument can reach.
In S79 46% of the rms force at 300 K isn't harmonic, so its values at that temperature and above are rough.
No separate long-range electric term is added to the phonons, so the splitting of longitudinal from transverse optical modes is missing at Γ and rough near it.
Neutrons are strongly absorbed by natural In, and that absorption is left out.

Wall time and hardware
The phonons, the pair distributions and the neutron spectra together, in the learned potential, for S79 (40 atoms in the cell): 20 s on one H100 and 20 CPU cores, both shared with up to five other calculations.
